# A search under pressure: La4Pr3Mo4O24

DFT here is VASP in r²SCAN+rVV10.

Pr2MoO6 at 2.5 GPa, as DFT relaxed it:
C2/c; a 16.505, b 11.261, c 5.482, α 90.0, β 107.3, γ 90.0
Pr 4e 0.000 0.632 0.250
Pr 4e 0.000 0.114 0.250
Pr 8f 0.674 0.384 0.391
Mo 8f 0.846 0.354 0.064
O 8f 0.077 0.761 0.086
O 8f 0.895 0.277 0.364
O 8f 0.770 0.448 0.144
O 8f 0.231 0.705 0.224
O 8f 0.918 0.464 0.016
O 8f 0.593 0.487 0.580
Pr has 7 or 8 O at 2.24–2.72 Å (uncounted ones from 2.70); Mo has 5 O at 1.79–2.14 Å, not counting any longer bonds.

VASP's OSZICAR for Pr2MoO6 at 2.5 GPa, and the stress from its OUTCAR, to which the script adds a correction for the finite basis (the Pulay stress):
       N       E                     dE             d eps       ncg     rms          rms(c)
DAV:   1    -0.605527941346E+03   -0.60553E+03   -0.93789E-04 22100   0.933E-02    0.174E-01
DAV:   2    -0.605527952578E+03   -0.11232E-04   -0.11826E-04 15900   0.348E-02    0.103E-01
DAV:   3    -0.605527955195E+03   -0.26173E-05   -0.29074E-05 12230   0.184E-02    0.124E-01
DAV:   4    -0.605527956280E+03   -0.10851E-05   -0.12408E-05 10960   0.146E-02    0.992E-02
DAV:   5    -0.605527958932E+03   -0.26513E-05   -0.16507E-05 10780   0.218E-02
   1 F= -.60552796E+03 E0= -.60552796E+03  d E =-.977867E-08  mag=    16.0000
  in kB      19.03509    19.03594    19.18640    -0.00000    -0.00000     0.02394
  external pressure =       19.09 kB  Pullay stress =        0.00 kB

O at 2.5 GPa, as DFT relaxed it:
R-3m; a 3.027, b 3.027, c 10.375, α 90.0, β 90.0, γ 120.0
O 6c 0.667 0.333 0.892
O–O contacts of 1.21 Å.

VASP's OSZICAR for O at 2.5 GPa, and the stress from its OUTCAR, to which the script adds a correction for the finite basis (the Pulay stress):
       N       E                     dE             d eps       ncg     rms          rms(c)
DAV:   1     0.116640895629E+03    0.11664E+03   -0.66039E+03 69547   0.700E+02
DAV:   2    -0.817744501444E+01   -0.12482E+03   -0.10575E+03 81661   0.330E+02
DAV:   3    -0.157436402232E+02   -0.75662E+01   -0.74239E+01100723   0.795E+01
DAV:   4    -0.158615369324E+02   -0.11790E+00   -0.11782E+00 90103   0.123E+01
DAV:   5    -0.158641544793E+02   -0.26175E-02   -0.26173E-02 97983   0.201E+00
DAV:   6    -0.158642307846E+02   -0.76305E-04   -0.76300E-04 93066   0.352E-01    0.608E+00
DAV:   7    -0.115170350076E+02    0.43472E+01   -0.75447E-01 86898   0.125E+01    0.414E+00
DAV:   8    -0.115979566074E+02   -0.80922E-01   -0.28893E-01106206   0.563E+00    0.196E+00
DAV:   9    -0.115695284457E+02    0.28428E-01   -0.92132E-02108020   0.293E+00    0.985E-01
DAV:  10    -0.115893118694E+02   -0.19783E-01   -0.28323E-02 87510   0.202E+00    0.321E-01
DAV:  11    -0.115900259897E+02   -0.71412E-03   -0.20331E-03 98566   0.524E-01    0.122E-01
DAV:  12    -0.115900569781E+02   -0.30988E-04   -0.25095E-04 89381   0.202E-01    0.687E-02
DAV:  13    -0.115901695646E+02   -0.11259E-03   -0.10313E-04 80420   0.105E-01    0.121E-02
DAV:  14    -0.115901699504E+02   -0.38582E-06   -0.66576E-06 99005   0.214E-02    0.664E-03
DAV:  15    -0.115901703176E+02   -0.36717E-06   -0.40999E-06 97407   0.220E-02
   1 F= -.11590170E+02 E0= -.11590170E+02  d E =-.454202E-19  mag=     2.0000
  in kB      20.27926    20.27926    20.15870     0.00000     0.00000    -0.00000
  external pressure =       20.24 kB  Pullay stress =        0.00 kB

La2Mo2O9 at 2.5 GPa, as DFT relaxed it:
P-1; a 6.988, b 7.163, c 7.164, α 71.0, β 83.5, γ 85.5
La 2i 0.151 0.156 0.260
La 2i 0.626 0.422 0.264
Mo 2i 0.845 0.350 0.793
Mo 2i 0.288 0.064 0.726
O 2i 0.651 0.344 0.653
O 2i 0.990 0.155 0.715
O 2i 0.503 0.093 0.224
O 2i 0.344 0.262 0.507
O 2i 0.730 0.812 0.089
O 2i 0.195 0.908 0.582
O 2i 0.022 0.536 0.702
O 2i 0.318 0.470 0.098
O 2i 0.143 0.803 0.947
La has 9 or 10 O at 2.44–2.85 Å; Mo has 5 O at 1.77–2.13 Å, not counting any longer bonds.

VASP's OSZICAR for La2Mo2O9 at 2.5 GPa, and the stress from its OUTCAR, to which the script adds a correction for the finite basis (the Pulay stress):
       N       E                     dE             d eps       ncg     rms          rms(c)
DAV:   1    -0.406430956904E+03   -0.40643E+03   -0.16838E+01 18472   0.265E+01    0.104E+01
DAV:   2    -0.403751080257E+03    0.26799E+01   -0.80727E+00 19056   0.383E+01    0.591E+00
DAV:   3    -0.403847718852E+03   -0.96639E-01   -0.19843E+00 19416   0.177E+01    0.234E+00
DAV:   4    -0.403878789842E+03   -0.31071E-01   -0.42291E-01 19440   0.910E+00    0.927E-01
DAV:   5    -0.403886227929E+03   -0.74381E-02   -0.96803E-02 19432   0.438E+00    0.444E-01
DAV:   6    -0.403890049028E+03   -0.38211E-02   -0.38453E-02 19440   0.250E+00    0.521E-01
DAV:   7    -0.403891529291E+03   -0.14803E-02   -0.15158E-02 19248   0.181E+00    0.218E-01
DAV:   8    -0.403892031351E+03   -0.50206E-03   -0.71940E-03 19440   0.919E-01    0.127E-01
DAV:   9    -0.403892301610E+03   -0.27026E-03   -0.28579E-03 19416   0.734E-01    0.997E-02
DAV:  10    -0.403892428397E+03   -0.12679E-03   -0.11982E-03 19368   0.390E-01    0.687E-02
DAV:  11    -0.403892478029E+03   -0.49633E-04   -0.68856E-04 16728   0.308E-01    0.786E-02
DAV:  12    -0.403892503622E+03   -0.25592E-04   -0.30016E-04 15896   0.227E-01    0.109E-01
DAV:  13    -0.403892511274E+03   -0.76520E-05   -0.13887E-04 14608   0.151E-01    0.128E-01
DAV:  14    -0.403892511659E+03   -0.38555E-06   -0.56675E-05 12760   0.117E-01
   1 F= -.40389251E+03 E0= -.40389251E+03  d E =-.550444E-27
  in kB      22.61270    22.64730    22.31735    -0.01324    -0.16089     0.03018
  external pressure =       22.53 kB  Pullay stress =        0.00 kB

La2MoO6 at 2.5 GPa, as DFT relaxed it:
P-3; a 8.858, b 8.858, c 5.221, α 90.0, β 90.0, γ 120.0
La 6g 0.377 0.287 0.250
Mo 2d 0.667 0.333 0.752
Mo 1a 0.000 0.000 0.000
O 6g 0.360 0.517 0.014
O 6g 0.648 0.489 0.517
O 6g 0.801 0.846 0.206
La has 9 O at 2.43–2.77 Å; Mo has 6 O at 1.90–1.93 Å.

VASP's OSZICAR for La2MoO6 at 2.5 GPa, and the stress from its OUTCAR, to which the script adds a correction for the finite basis (the Pulay stress):
DAV:  86    -0.446313724281E+03   -0.25421E-02   -0.91829E-04  6848   0.190E-01    0.281E+00
DAV:  87    -0.446329220569E+03   -0.15496E-01   -0.14431E-02  6792   0.856E-01    0.317E+00
DAV:  88    -0.446331274542E+03   -0.20540E-02   -0.55660E-03  7256   0.730E-01    0.334E+00
DAV:  89    -0.446331606056E+03   -0.33151E-03   -0.10736E-03  6944   0.311E-01    0.337E+00
DAV:  90    -0.446331680461E+03   -0.74405E-04   -0.35692E-04  6080   0.236E-01    0.338E+00
DAV:  91    -0.446330985480E+03    0.69498E-03   -0.10752E-04  4736   0.128E-01    0.332E+00
DAV:  92    -0.446319911021E+03    0.11074E-01   -0.65994E-03  6880   0.700E-01    0.264E+00
DAV:  93    -0.446321110239E+03   -0.11992E-02   -0.22555E-03  7248   0.498E-01    0.254E+00
DAV:  94    -0.446327903539E+03   -0.67933E-02   -0.13748E-03  7064   0.354E-01    0.265E+00
DAV:  95    -0.446331277808E+03   -0.33743E-02   -0.14649E-03  7280   0.271E-01    0.278E+00
DAV:  96    -0.446337818746E+03   -0.65409E-02   -0.19009E-03  7280   0.324E-01    0.290E+00
DAV:  97    -0.446348870353E+03   -0.11052E-01   -0.53586E-03  7280   0.519E-01    0.310E+00
DAV:  98    -0.446356574283E+03   -0.77039E-02   -0.42534E-03  7280   0.612E-01    0.331E+00
DAV:  99    -0.446359188073E+03   -0.26138E-02   -0.19154E-03  6944   0.491E-01    0.340E+00
DAV: 100    -0.446353715032E+03    0.54730E-02   -0.43251E-04  6192   0.350E-01    0.328E+00
DAV: 101    -0.446354948795E+03   -0.12338E-02   -0.16787E-04  4976   0.138E-01    0.331E+00
DAV: 102    -0.446354215439E+03    0.73336E-03   -0.20206E-04  5688   0.156E-01    0.329E+00
DAV: 103    -0.446351105727E+03    0.31097E-02   -0.30125E-04  6176   0.150E-01    0.320E+00
DAV: 104    -0.446352606721E+03   -0.15010E-02   -0.16067E-04  5680   0.169E-01    0.328E+00
DAV: 105    -0.446360942050E+03   -0.83353E-02   -0.17567E-03  6904   0.304E-01    0.348E+00
DAV: 106    -0.446358654708E+03    0.22873E-02   -0.41925E-04  6328   0.256E-01    0.346E+00
DAV: 107    -0.446342066570E+03    0.16588E-01   -0.61078E-03  6888   0.542E-01    0.274E+00
DAV: 108    -0.446338236197E+03    0.38304E-02   -0.32945E-03  7152   0.393E-01    0.261E+00
DAV: 109    -0.446326004371E+03    0.12232E-01   -0.61487E-03  7096   0.604E-01    0.271E+00
DAV: 110    -0.446333913953E+03   -0.79096E-02   -0.30009E-03  6992   0.810E-01    0.343E+00
DAV: 111    -0.446349124512E+03   -0.15211E-01   -0.75726E-03  7256   0.565E-01    0.378E+00
DAV: 112    -0.446355265472E+03   -0.61410E-02   -0.51528E-03  7280   0.550E-01    0.402E+00
DAV: 113    -0.446353679508E+03    0.15860E-02   -0.14723E-03  7184   0.493E-01    0.398E+00
DAV: 114    -0.446347163155E+03    0.65164E-02   -0.13283E-03  7160   0.353E-01    0.392E+00
DAV: 115    -0.446342597379E+03    0.45658E-02   -0.15156E-03  7280   0.343E-01    0.383E+00
DAV: 116    -0.446338140534E+03    0.44568E-02   -0.15042E-03  7280   0.333E-01    0.371E+00
DAV: 117    -0.446332624659E+03    0.55159E-02   -0.20676E-03  7040   0.349E-01    0.328E+00
DAV: 118    -0.446331787908E+03    0.83675E-03   -0.11278E-03  7232   0.397E-01    0.321E+00
DAV: 119    -0.446328113280E+03    0.36746E-02   -0.12831E-03  7064   0.296E-01    0.304E+00
DAV: 120    -0.446326655400E+03    0.14579E-02   -0.85966E-04  7080   0.330E-01    0.285E+00
DAV: 121    -0.446324673554E+03    0.19818E-02   -0.74620E-04  6784   0.198E-01    0.266E+00
DAV: 122    -0.446301499066E+03    0.23174E-01   -0.37562E-02  6728   0.132E+00    0.161E+00
DAV: 123    -0.446301789522E+03   -0.29046E-03   -0.12940E-02  7248   0.122E+00    0.136E+00
DAV: 124    -0.446302057186E+03   -0.26766E-03   -0.27740E-03  7280   0.515E-01    0.121E+00
DAV: 125    -0.446302000684E+03    0.56502E-04   -0.10103E-03  6976   0.404E-01    0.118E+00
DAV: 126    -0.446302816999E+03   -0.81631E-03   -0.25932E-04  5528   0.206E-01    0.122E+00
DAV: 127    -0.446304395912E+03   -0.15789E-02   -0.49891E-04  7016   0.203E-01    0.111E+00
DAV: 128    -0.446300329076E+03    0.40668E-02   -0.17319E-03  7136   0.441E-01    0.929E-01
DAV: 129    -0.446299619024E+03    0.71005E-03   -0.18076E-03  6992   0.295E-01    0.799E-01
DAV: 130    -0.446300072244E+03   -0.45322E-03   -0.37719E-04  6072   0.260E-01    0.818E-01
DAV: 131    -0.446300175716E+03   -0.10347E-03   -0.15189E-04  5512   0.101E-01    0.777E-01
DAV: 132    -0.446298717987E+03    0.14577E-02   -0.91291E-04  6472   0.229E-01    0.619E-01
DAV: 133    -0.446298863776E+03   -0.14579E-03   -0.30382E-04  6360   0.228E-01    0.611E-01
DAV: 134    -0.446298929102E+03   -0.65326E-04   -0.38139E-05  4176   0.843E-02    0.604E-01
DAV: 135    -0.446299088335E+03   -0.15923E-03   -0.10338E-05  3312   0.672E-02    0.616E-01
DAV: 136    -0.446297455949E+03    0.16324E-02   -0.77586E-04  6336   0.246E-01    0.568E-01
DAV: 137    -0.446296766059E+03    0.68989E-03   -0.11482E-03  6544   0.234E-01    0.470E-01
DAV: 138    -0.446296498978E+03    0.26708E-03   -0.44643E-04  6552   0.238E-01    0.495E-01
DAV: 139    -0.446295968466E+03    0.53051E-03   -0.85335E-04  6608   0.207E-01    0.612E-01
DAV: 140    -0.446295528776E+03    0.43969E-03   -0.10856E-03  6648   0.296E-01    0.541E-01
DAV: 141    -0.446295490167E+03    0.38609E-04   -0.56249E-04  6600   0.263E-01    0.466E-01
DAV: 142    -0.446295478290E+03    0.11877E-04   -0.22376E-04  5632   0.167E-01    0.481E-01
DAV: 143    -0.446295486454E+03   -0.81636E-05   -0.87055E-05  4840   0.137E-01    0.452E-01
DAV: 144    -0.446295484895E+03    0.15585E-05   -0.16000E-05  3400   0.749E-02
   1 F= -.44629548E+03 E0= -.44629548E+03  d E =-.954256E-21
  in kB      22.02651    22.02651    20.96081    -0.00000    -0.00000     0.00000
  external pressure =       21.67 kB  Pullay stress =        0.00 kB
